# Optical properties: SiMo3H22, polymorph S8

The nominal charges in SiMo3H22 are Si +4, Mo +6 and H -1.

Optical properties of SiMo3H22 in polymorph S8
Structure: S8 (P1), 52 atoms
Method: independent electrons in r²SCAN+rVV10, with an assumed damping of 0.1 eV
Left out: excitons, local fields (not in the ±; a field response has them), transitions that need a phonon, spin–orbit coupling in the spectrum, bands over 24 eV up, off-diagonal parts between bands
Not reliable: VASP's plasma energy along an axis with only two k-points, where symmetry can cancel the velocity, and so the anisotropy and the infrared along it
Not in the ±: the smearing and the few k-points, which can lower or raise VASP's plasma energy, in other structures often by over 10%


VASP, squared plasma energy along x, y, z (eV²; no gap; filling smeared by 0.2 eV; no spin)
11×7×2: 2.452, 2.141, 0.000
12×7×2: 2.943, 2.052, 0.000
13×8×2: 3.152, 2.423, 0.000
mean: 2.849, 2.205, 0.000
no free electrons' plasma edge (ε₁ is already positive at 0.1 eV) along: z

First and highest prominent peaks of the mean ε₂ between bands from 0.3 to 10 eV
1.12 eV: 7.59

Highest prominent peak of the loss function below 24 eV
20.2 eV: 1.46

Colour of reflected daylight (CIELAB)
L* 54, a* 1, b* 0

Values (of the mean spectrum of three close k-meshes; ± is their scatter, and at least the last digit; the count along a₃ wasn't varied)
Plasma energy of the free electrons, as a root mean square (eV): 1.30 ± 0.06
Greatest principal plasma energy (eV): 1.69 ± 0.11
Plasma edge along x, where ε₁ first rises through zero (eV): 0.64 ± 0.02
Plasma edge along y, where ε₁ first rises through zero (eV): 0.54 ± 0.01
Reflectance at 193 nm (%): 9.7 ± 0.1
Reflectance at 450 nm (%): 21.9 ± 0.1
Reflectance at 589 nm (%): 21.9 ± 0.2
Reflectance at 1550 nm (%): 31.3 ± 0.4



Wall time and hardware
Rough PBE steps, only to start the orbitals (for the spectrum), in VASP at 600 eV, 52 atoms of S8 (P1), 39 k-points, 116 bands: 731 s on 16 CPU cores (Intel(R) Xeon(R) Processor @ 2.80GHz)
r²SCAN+rVV10, self-consistent (for the spectrum), in VASP at 600 eV, 52 atoms of S8 (P1), 39 k-points, 116 bands: 2378 s on 16 CPU cores (Intel(R) Xeon(R) Processor @ 2.80GHz)
r²SCAN+rVV10, dielectric function at the held density (for the spectrum), in VASP at 600 eV, 52 atoms of S8 (P1), 78 k-points, 256 bands: 1978 s on 16 CPU cores (Intel(R) Xeon(R) Processor @ 2.80GHz)
r²SCAN+rVV10, dielectric function at the held density (for the spectrum), in VASP at 600 eV, 52 atoms of S8 (P1), 86 k-points, 256 bands: 2139 s on 16 CPU cores (Intel(R) Xeon(R) Processor @ 2.80GHz)
r²SCAN+rVV10, dielectric function at the held density (for the spectrum), in VASP at 600 eV, 52 atoms of S8 (P1), 106 k-points, 256 bands: 2607 s on 16 CPU cores (Intel(R) Xeon(R) Processor @ 2.80GHz)

Further known sources of error: the limited number of empty bands.
